# Excerpts of the magnetic runs: MnSnN6O18 (part 2 of 2)

These runs are our DFT code's, and start from VASP's structure. Unless another functional is named they are based on r²SCAN, with a Hubbard U where the polymorph has one.

The nominal charges in MnSnN6O18 are Mn +4, Sn +2, N +5 and O -2.

Occupation-matrix control in r²SCAN+U, polymorph S44, Mn with 3 electrons: 12 of 12 starts converged, and the lowest 10 end within 1 meV an ion of each other
above lowest (eV an ion)  gap (eV)  moments (μB)
0.0000                    3.03      Mn +4.23

Our DFT code, U-ramping in r²SCAN+U, polymorph S44 (some columns)
ramp step   1: up U = 0.0000 eV  F+E_penalty+E_count = -22452.50664401 eV  (n_scf = 20, accepted)
ramp step   2: up U = 0.2500 eV  F+E_penalty+E_count = -22452.47139390 eV  (n_scf = 9, accepted)
ramp step   3: up U = 0.5000 eV  F+E_penalty+E_count = -22452.43695042 eV  (n_scf = 9, accepted)
ramp step   4: up U = 1.0000 eV  F+E_penalty+E_count = -22452.37035964 eV  (n_scf = 10, accepted)
ramp step   5: up U = 1.5000 eV  F+E_penalty+E_count = -22452.30664494 eV  (n_scf = 10, accepted)
ramp step   6: up U = 2.2500 eV  F+E_penalty+E_count = -22452.21603806 eV  (n_scf = 10, accepted)
ramp step   7: up U = 3.0000 eV  F+E_penalty+E_count = -22452.13088452 eV  (n_scf = 10, accepted)
ramp step   8: up U = 3.0800 eV  F+E_penalty+E_count = -22452.12210238 eV  (n_scf = 8, accepted)

The routes to the ground state at that U, polymorph S44. Each is named for its start, which the run is free to leave. The fillings tried have the nominal charge's count of electrons, or one within an electron of it. Where none of them beat the state that the search began with, an element's lowest filling is that state's
route                          E (eV)       gap (eV)  moments (μB)
lowest of all                  -22452.1221  3.03      Mn +4.23
each element's lowest filling  -22452.1221  3.031     Mn +4.23
Our code's search              -22452.1221  3.03      Mn +4.23
U-ramping                      -22452.1221  3.03      Mn +4.23

The state that goes on, after relaxation of the cell and atoms in r²SCAN+U+D4, polymorph S44
state      atoms  volume (Å³ an atom)  space group  E (eV)        gap (eV)  moments (μB)
filling 1  26     13.132               P1           -22453.40364  3.2       Mn +4.27

The primitive cell to which the supercells and wavevectors below refer, and its spins, polymorph S44
a =   6.9354   0.0131   0.0193  (Å; length 6.935)
b =   2.6232   7.0139  -0.0045  (Å; length 7.488)
c =   2.9022   1.7506   7.0291  (Å; length 7.804)
element  fractional position   moment (μB)
Mn       0.3756 0.5526 0.5417  +4.27

Collinear spin orders in r²SCAN+U, polymorph S44: the lowest 14 of 18, each against parallel spins in its own supercell (rows of the matrix on the primitive cell)
supercell    spins  above parallel (meV a primitive cell)  gap (eV)
110/020/001  ud     -0.062                                 3.27
101/010/002  ud     -0.062                                 3.27
102/010/003  uud    -0.042                                 3.25
110/030/001  uud    -0.042                                 3.25
120/030/001  uud    -0.042                                 3.25
101/011/003  uud    -0.041                                 3.24
101/010/003  uud    -0.040                                 3.24
100/020/001  ud     -0.040                                 3.28
100/010/002  ud     -0.037                                 3.26
100/030/001  uud    -0.027                                 3.25
100/011/003  uud    -0.026                                 3.22
101/011/002  ud     -0.025                                 3.25
100/010/003  uud    -0.025                                 3.24
200/010/001  ud     -0.023                                 3.26

The order that is called the lowest from here on, polymorph S44
ud in 101/010/002
It lies 0.000 meV a primitive cell above ud in 110/020/001, and is taken because a near-tie goes to the earlier supercell in a fixed list, and to parallel spins.

Heisenberg fit, E = −Σ J s·s′ over pairs of unit spins within 11.1 Å, polymorph S44: 18 orders, rms energy 0.036 meV, rms miss of an order that is left out 0.000 meV
pair   distance (Å)  pairs a cell  J (meV)  error (meV)
Mn–Mn  6.94–6.94     1             -0.012   0.000
Mn–Mn  7.49–7.49     1             -0.001   0.000
Mn–Mn  7.80–7.80     1             0.000    0.000
Mn–Mn  8.22–8.22     1             0.000    0.000
Mn–Mn  8.27–8.27     1             0.001    0.000
Mn–Mn  8.79–8.79     1             -0.019   0.000
Mn–Mn  11.02–11.02   1             -0.000   0.000

Our DFT code, HSE06, polymorph S44, the lowest order, run in supercell 101/010/002
Crystal: 52 atoms, lattice volume = 682.867 Å³
Magnetization: 0.0000 μB (167.0000 up, 167.0000 down)
Absolute magnetization: 10.0298 μB (∫|ρ↑−ρ↓|, with the PAW one-centre terms)
E sigma→0 (E₀):  -44811.429460 eV

Our DFT code, HSE06, polymorph S44, a rival (uu in 101/010/002), run in supercell 101/010/002
Crystal: 52 atoms, lattice volume = 682.867 Å³
Magnetization: 10.0000 μB (172.0000 up, 162.0000 down)
Absolute magnetization: 10.0394 μB (∫|ρ↑−ρ↓|, with the PAW one-centre terms)
E sigma→0 (E₀):  -44811.429359 eV

That rival above the lowest order, polymorph S44. It is the closest among the orders that fit one supercell with the lowest, kept their moments before the hybrid and differ from it in the fitted pairs' alignments. The hybrid's difference is rounded to a hundredth of a meV
functional  meV a primitive cell
r²SCAN+U    0.062
HSE06       0.050
other orders that lie below that rival in r²SCAN+U and weren't run in HSE06: 15, the nearest within 0.000 meV of the lowest

No Monte Carlo for polymorph S44, as the fit doesn't determine the couplings: the orders' rms energy is under a tenth of a meV
range of the orders' energies, a spin, over k_B (K): 0.732

The lowest order after its own relaxation in r²SCAN+U+D4, polymorph S44. A supercell has its own k-mesh, so this energy doesn't compare with the primitive cell's
state         atoms  volume (Å³ an atom)  space group  E (eV)        gap (eV)  moments (μB)
lowest order  52     13.132               P1           -44906.80743  3.254     Mn +4.27,-4.27



Our DFT code, the lowest of the runs with spin–orbit coupling, polymorph S44. Fully relativistic potentials give this energy a zero of its own.
Magnetization: |M| = 0.0000 μB,  M = (-0.0000, -0.0000, -0.0000) μB
E sigma→0 (E₀):  -44880.347036 eV
--- Hubbard shell moments (per corrected site; Tr N in electrons; μ in μ_B) ---
  shell 0 (Mn): Tr N=5.1615  μ_S=(-2.2861, -3.7306, +1.9368)  μ_L=(-0.0001, -0.0003, +0.0001)  μ=(-2.2863, -3.7309, +1.9370)
  shell 1 (Mn): Tr N=5.1615  μ_S=(+2.2861, +3.7306, -1.9368)  μ_L=(+0.0001, +0.0003, -0.0001)  μ=(+2.2863, +3.7309, -1.9370)

Our DFT code, high-frequency dielectric tensor by linear response in HSE06, polymorph S44, and the hybrid's share of exact exchange
  2.481   -0.058   -0.015
 -0.058    2.381    0.020
 -0.015    0.020    2.339
3 / trace = 3 / 7.201 = 0.417

On the structure relaxed in r2SCAN+EpsX+D4, polymorph S44 (52 atoms, P1, 12.845 Å³ an atom). The gaps are between the points of a coarse k-mesh, and so are upper limits
method and order                E (eV)        gap (eV)  net moment (μB)  moments (μB)
r2SCAN+EpsX+D4, lowest order    -44870.49539  7.589     0.0              Mn +4.30,-4.30
r2SCAN+EpsX+D4, parallel spins  -44870.49534  7.507     10.0             Mn +4.30,+4.30
HSE06+D4, lowest order          -44815.75031  4.351     0.0              Mn +4.23,-4.23

The lowest order's own cell after that relaxation, and its moments over 0.3 μB, polymorph S44
a =   2.5960   7.0028   0.0308  (Å; length 7.469)
b =  -4.0052   1.7751   6.9270  (Å; length 8.196)
c =   7.1639  -5.2155   6.9326  (Å; length 11.251)
element  fractional position   moment (μB)
Mn       0.0172 0.0888 0.4583  +4.30
Mn       0.5172 0.5888 0.9583  -4.30

Starting structure, polymorph S5, as r²SCAN+rVV10 relaxed it
atoms  volume (Å³ an atom)
26     12.368

Our DFT code, linear response in r²SCAN+U, polymorph S5, in a first state, with U in = Mn 4.0 eV, cell repeated 1×1×1
Crystal: 26 atoms, lattice volume = 321.559 Å³
Mn (atom 24 and its equivalents): n₀ = 5.1463, χ₀ = -0.0369 eV⁻¹, χ = -0.0328 eV⁻¹, U = 3.374 eV

Our DFT code, linear response in r²SCAN+U, polymorph S5, in the lowest state of the search below, with U in = Mn 3.37 eV, cell repeated 1×1×1
Crystal: 26 atoms, lattice volume = 321.559 Å³
Mn (atom 24 and its equivalents): n₀ = 5.1526, χ₀ = -0.0401 eV⁻¹, χ = -0.0351 eV⁻¹, U = 3.533 eV

U by element, polymorph S5. The U used comes from the state before the last search, as the mean over that element's sites, and the last column is how far it moves when recalculated in that search's lowest state
element  U used (eV)  from             change (eV)
Mn       3.37         linear response  0.16

Occupation-matrix control in r²SCAN+U, polymorph S5, Mn with 3 electrons: 12 of 12 starts converged, and the lowest 10 end within 1 meV an ion of each other
above lowest (eV an ion)  gap (eV)  moments (μB)
0.0000                    3.19      Mn +4.28

Our DFT code, U-ramping in r²SCAN+U, polymorph S5 (some columns)
ramp step   1: up U = 0.0000 eV  F+E_penalty+E_count = -22452.59005185 eV  (n_scf = 20, accepted)
ramp step   2: up U = 0.2500 eV  F+E_penalty+E_count = -22452.55461424 eV  (n_scf = 9, accepted)
ramp step   3: up U = 0.5000 eV  F+E_penalty+E_count = -22452.52000197 eV  (n_scf = 9, accepted)
ramp step   4: up U = 1.0000 eV  F+E_penalty+E_count = -22452.45311695 eV  (n_scf = 9, accepted)
ramp step   5: up U = 1.5000 eV  F+E_penalty+E_count = -22452.38914698 eV  (n_scf = 9, accepted)
ramp step   6: up U = 2.2500 eV  F+E_penalty+E_count = -22452.29818958 eV  (n_scf = 10, accepted)
ramp step   7: up U = 3.0000 eV  F+E_penalty+E_count = -22452.21268245 eV  (n_scf = 10, accepted)
ramp step   8: up U = 3.3700 eV  F+E_penalty+E_count = -22452.17234338 eV  (n_scf = 9, accepted)

The routes to the ground state at that U, polymorph S5. Each is named for its start, which the run is free to leave. The fillings tried have the nominal charge's count of electrons, or one within an electron of it. Where none of them beat the state that the search began with, an element's lowest filling is that state's
route                          E (eV)        gap (eV)  moments (μB)
lowest of all                  -22452.17234  3.187     Mn +4.28
each element's lowest filling  -22452.17234  3.187     Mn +4.28
Our code's search              -22452.17234  3.186     Mn +4.28
U-ramping                      -22452.17234  3.187     Mn +4.28

The state that goes on, after relaxation of the cell and atoms in r²SCAN+U+D4, polymorph S5
state      atoms  volume (Å³ an atom)  space group  E (eV)        gap (eV)  moments (μB)
filling 1  26     12.682               P-1          -22453.50346  3.417     Mn +4.32

The primitive cell to which the supercells and wavevectors below refer, and its spins, polymorph S5
a =   7.2347  -0.0408  -0.0116  (Å; length 7.235)
b =   2.2744   6.8543  -0.0282  (Å; length 7.222)
c =   2.3402   2.8499   6.6227  (Å; length 7.580)
element  fractional position   moment (μB)
Mn       0.5001 0.0003 0.4995  +4.32

Collinear spin orders in r²SCAN+U, polymorph S5: the lowest 14 of 18, each against parallel spins in its own supercell (rows of the matrix on the primitive cell)
supercell    spins  above parallel (meV a primitive cell)  gap (eV)
200/010/001  ud     -0.011                                 3.44
100/011/002  ud     -0.011                                 3.47
300/010/001  uud    -0.008                                 3.42
100/012/003  uud    -0.008                                 3.45
101/010/003  uud    -0.007                                 3.44
100/010/002  ud     -0.006                                 3.49
100/010/003  uud    -0.004                                 3.46
110/030/001  uud    -0.004                                 3.43
101/010/002  ud     -0.003                                 3.47
101/011/003  uud    -0.003                                 3.46
102/010/003  uud    -0.002                                 3.45
101/011/002  ud     -0.002                                 3.48
102/012/003  uud    -0.001                                 3.46
102/011/003  uud    -0.001                                 3.45

The order that is called the lowest from here on, polymorph S5
uu in 100/010/002
It lies 0.011 meV a primitive cell above ud in 200/010/001, and is taken because a near-tie goes to the earlier supercell in a fixed list, and to parallel spins.

Heisenberg fit, E = −Σ J s·s′ over pairs of unit spins within 11.55 Å, polymorph S5: 18 orders, rms energy 0.005 meV, rms miss of an order that is left out 0.002 meV
pair   distance (Å)  pairs a cell  J (meV)  error (meV)
Mn–Mn  7.22–7.23     2             0.000    0.000
Mn–Mn  7.58–7.58     1             -0.002   0.000
Mn–Mn  7.76–7.76     1             0.002    0.000
Mn–Mn  8.49–8.49     1             -0.002   0.000
Mn–Mn  8.74–8.74     1             -0.003   0.000
Mn–Mn  10.56–10.56   1             -0.000   0.000
Mn–Mn  10.66–10.67   1             -0.000   0.000

Our DFT code, HSE06, polymorph S5, the lowest order, run in supercell 100/010/002
Crystal: 52 atoms, lattice volume = 659.442 Å³
Magnetization: 10.0000 μB (172.0000 up, 162.0000 down)
Absolute magnetization: 10.0572 μB (∫|ρ↑−ρ↓|, with the PAW one-centre terms)
E sigma→0 (E₀):  -44811.465531 eV

Our DFT code, HSE06, polymorph S5, a rival (ud in 100/010/002), run in supercell 100/010/002
Crystal: 52 atoms, lattice volume = 659.442 Å³
Magnetization: 0.0000 μB (167.0000 up, 167.0000 down)
Absolute magnetization: 10.0539 μB (∫|ρ↑−ρ↓|, with the PAW one-centre terms)
E sigma→0 (E₀):  -44811.465547 eV

That rival above the lowest order, polymorph S5. It is the closest among the orders that fit one supercell with the lowest, kept their moments before the hybrid and differ from it in the fitted pairs' alignments. The hybrid's difference is rounded to a hundredth of a meV
functional  meV a primitive cell
r²SCAN+U    -0.006
HSE06       -0.010
other orders that lie below that rival in r²SCAN+U and weren't run in HSE06: 5, the nearest within 0.007 meV of the lowest

No Monte Carlo for polymorph S5, as the fit doesn't determine the couplings: the orders' rms energy is under a tenth of a meV
range of the orders' energies, a spin, over k_B (K): 0.161

The lowest order after its own relaxation in r²SCAN+U+D4, polymorph S5. A supercell has its own k-mesh, so this energy doesn't compare with the primitive cell's
state         atoms  volume (Å³ an atom)  space group  E (eV)        gap (eV)  moments (μB)
lowest order  52     12.682               P-1          -44907.00655  3.417     Mn +4.32,+4.32



Our DFT code, the lowest of the runs with spin–orbit coupling, polymorph S5. Fully relativistic potentials give this energy a zero of its own.
Magnetization: |M| = 9.9967 μB,  M = (+1.2607, -8.9202, +4.3330) μB
E sigma→0 (E₀):  -44880.467908 eV
--- Hubbard shell moments (per corrected site; Tr N in electrons; μ in μ_B) ---
  shell 0 (Mn): Tr N=5.1449  μ_S=(+0.6042, -4.2757, +2.0768)  μ_L=(+0.0000, -0.0002, +0.0002)  μ=(+0.6043, -4.2759, +2.0770)
  shell 1 (Mn): Tr N=5.1449  μ_S=(+0.6042, -4.2757, +2.0768)  μ_L=(+0.0000, -0.0002, +0.0002)  μ=(+0.6043, -4.2759, +2.0770)

Our DFT code, high-frequency dielectric tensor by linear response in HSE06, polymorph S5, and the hybrid's share of exact exchange
  2.482    0.182   -0.023
  0.182    2.537    0.011
 -0.023    0.011    2.474
3 / trace = 3 / 7.493 = 0.4

On the structure relaxed in r2SCAN+EpsX+D4, polymorph S5 (52 atoms, P-1, 12.405 Å³ an atom). The gaps are between the points of a coarse k-mesh, and so are upper limits
method and order              E (eV)        gap (eV)  net moment (μB)  moments (μB)
r2SCAN+EpsX+D4, lowest order  -44872.22233  7.573     10.0             Mn +4.35,+4.35
HSE06+D4, lowest order        -44816.01037  4.546     10.0             Mn +4.29,+4.29

The lowest order's own cell after that relaxation, and its moments over 0.3 μB, polymorph S5
a =  -2.2767  -6.7823   0.0185  (Å; length 7.154)
b =  -7.2022   0.0272  -0.0050  (Å; length 7.202)
c =  -2.4235   1.1289 -13.1939  (Å; length 13.462)
element  fractional position   moment (μB)
Mn       0.2497 0.4999 0.2504  +4.35
Mn       0.7497 0.4999 0.7503  +4.35

Starting structure, polymorph S6, as r²SCAN+rVV10 relaxed it
atoms  volume (Å³ an atom)
52     12.498

Our DFT code, linear response in r²SCAN+U, polymorph S6, in a first state, with U in = Mn 4.0 eV, cell repeated 1×1×1
Crystal: 52 atoms, lattice volume = 649.897 Å³
Mn (atom 48 and its equivalents): n₀ = 5.1451, χ₀ = -0.0373 eV⁻¹, χ = -0.0331 eV⁻¹, U = 3.433 eV
Mn (atom 49 and its equivalents): n₀ = 5.1497, χ₀ = -0.0410 eV⁻¹, χ = -0.0354 eV⁻¹, U = 3.843 eV

Our DFT code, linear response in r²SCAN+U, polymorph S6, in the lowest state of the search below, with U in = Mn 3.64 eV, cell repeated 1×1×1
Crystal: 52 atoms, lattice volume = 649.897 Å³
Mn (atom 48 and its equivalents): n₀ = 5.1487, χ₀ = -0.0391 eV⁻¹, χ = -0.0344 eV⁻¹, U = 3.525 eV
Mn (atom 49 and its equivalents): n₀ = 5.1532, χ₀ = -0.0431 eV⁻¹, χ = -0.0369 eV⁻¹, U = 3.940 eV

U by element, polymorph S6. The U used comes from the state before the last search, as the mean over that element's sites, and the last column is how far it moves when recalculated in that search's lowest state
element  U used (eV)  from             change (eV)
Mn       3.64         linear response  0.09

Occupation-matrix control in r²SCAN+U, polymorph S6, Mn with 3 electrons: 12 of 12 starts converged, and the lowest 10 end within 1 meV an ion of each other
above lowest (eV an ion)  gap (eV)  moments (μB)
0.0000                    3.31      Mn +4.27,+4.25

Our DFT code, U-ramping in r²SCAN+U, polymorph S6 (some columns)
ramp step   1: up U = 0.0000 eV  F+E_penalty+E_count = -44905.20764981 eV  (n_scf = 20, accepted)
ramp step   2: up U = 0.2500 eV  F+E_penalty+E_count = -44905.13272829 eV  (n_scf = 9, accepted)
ramp step   3: up U = 0.5000 eV  F+E_penalty+E_count = -44905.05962970 eV  (n_scf = 9, accepted)
ramp step   4: up U = 1.0000 eV  F+E_penalty+E_count = -44904.91859065 eV  (n_scf = 10, accepted)
ramp step   5: up U = 1.5000 eV  F+E_penalty+E_count = -44904.78396142 eV  (n_scf = 10, accepted)
ramp step   6: up U = 2.2500 eV  F+E_penalty+E_count = -44904.59296016 eV  (n_scf = 11, accepted)
ramp step   7: up U = 3.0000 eV  F+E_penalty+E_count = -44904.41383174 eV  (n_scf = 11, accepted)
ramp step   8: up U = 3.6400 eV  F+E_penalty+E_count = -44904.26945663 eV  (n_scf = 10, accepted)

The routes to the ground state at that U, polymorph S6. Each is named for its start, which the run is free to leave. The fillings tried have the nominal charge's count of electrons, or one within an electron of it. Where none of them beat the state that the search began with, an element's lowest filling is that state's
route                          E (eV)        gap (eV)  moments (μB)
lowest of all                  -44904.26946  3.309     Mn +4.27,+4.25
each element's lowest filling  -44904.26946  3.309     Mn +4.27,+4.25
Our code's search              -44904.26946  3.309     Mn +4.27,+4.25
U-ramping                      -44904.26946  3.309     Mn +4.27,+4.25

The state that goes on, after relaxation of the cell and atoms in r²SCAN+U+D4, polymorph S6
state      atoms  volume (Å³ an atom)  space group  E (eV)        gap (eV)  moments (μB)
filling 1  52     12.879               P1           -44906.90792  3.475     Mn +4.31,+4.31

The primitive cell to which the supercells and wavevectors below refer, and its spins, polymorph S6
a =   7.4316   0.0095   0.0130  (Å; length 7.432)
b =  -0.4412   9.0762   0.0216  (Å; length 9.087)
c =  -3.0597  -0.8191   9.9207  (Å; length 10.414)
element  fractional position   moment (μB)
Mn       0.9971 0.4963 0.0055  +4.31
Mn       0.4935 0.9822 0.5159  +4.31

Collinear spin orders in r²SCAN+U, polymorph S6: the lowest 14 of 22, each against parallel spins in its own supercell (rows of the matrix on the primitive cell)
supercell    spins  above parallel (meV a primitive cell)  gap (eV)
101/011/002  uddu   -0.090                                 3.52
110/020/001  uddu   -0.077                                 3.55
101/010/002  uddu   -0.075                                 3.53
110/020/001  uudd   -0.070                                 3.50
200/010/001  uudd   -0.060                                 3.54
101/011/002  uuud   -0.060                                 3.51
110/020/001  uuud   -0.059                                 3.50
200/010/001  uddu   -0.058                                 3.54
101/011/002  uudd   -0.057                                 3.53
100/020/001  uuud   -0.046                                 3.51
100/020/001  uudd   -0.046                                 3.53
101/010/002  uuud   -0.043                                 3.51
200/010/001  uuud   -0.043                                 3.51
101/010/002  uudd   -0.042                                 3.54

The order that is called the lowest from here on, polymorph S6
uddu in 101/011/002

Heisenberg fit, E = −Σ J s·s′ over pairs of unit spins within 10.79 Å, polymorph S6: 22 orders, rms energy 0.050 meV, rms miss of an order that is left out 0.020 meV
pair   distance (Å)  pairs a cell  J (meV)         error (meV)
Mn–Mn  6.74–6.74     1             0.004           0.004
Mn–Mn  6.79–6.79     1             -0.001          0.004
Mn–Mn  7.26–7.26     1             -0.002          0.004
Mn–Mn  7.43–7.43     2             -0.013          0.002
Mn–Mn  7.54–7.55     1             -0.005          0.004
Mn–Mn  8.43–8.45     2             -0.003          0.002
Mn–Mn  8.49–8.49     1             not determined
Mn–Mn  8.78–8.78     1             not determined
Mn–Mn  9.09–9.09     2             not determined
Mn–Mn  10.41–10.41   2             not determined

Our DFT code, HSE06, polymorph S6, the lowest order, run in supercell 101/011/002
Crystal: 104 atoms, lattice volume = 1339.382 Å³
Magnetization: 0.0000 μB (334.0000 up, 334.0000 down)
Absolute magnetization: 20.1226 μB (∫|ρ↑−ρ↓|, with the PAW one-centre terms)
E sigma→0 (E₀):  -89623.030592 eV

Our DFT code, HSE06, polymorph S6, a rival (uuud in 101/011/002), run in supercell 101/011/002
Crystal: 104 atoms, lattice volume = 1339.382 Å³
Magnetization: 10.0000 μB (339.0000 up, 329.0000 down)
Absolute magnetization: 20.1287 μB (∫|ρ↑−ρ↓|, with the PAW one-centre terms)
E sigma→0 (E₀):  -89623.030474 eV

That rival above the lowest order, polymorph S6. It is the closest among the orders that fit one supercell with the lowest, kept their moments before the hybrid and differ from it in the fitted pairs' alignments. The hybrid's difference is rounded to a hundredth of a meV
functional  meV a primitive cell
r²SCAN+U    0.030
HSE06       0.060
other orders that lie below that rival in r²SCAN+U and weren't run in HSE06: 4, the nearest within 0.013 meV of the lowest

No Monte Carlo for polymorph S6, as the fit doesn't determine the couplings: the orders' rms energy is under a tenth of a meV
range of the orders' energies, a spin, over k_B (K): 0.538

The lowest order after its own relaxation in r²SCAN+U+D4, polymorph S6. A supercell has its own k-mesh, so this energy doesn't compare with the primitive cell's
state         atoms  volume (Å³ an atom)  space group  E (eV)        gap (eV)  moments (μB)
lowest order  104    12.879               P1           -89813.81698  3.518     Mn +4.31,-4.31,-4.31,+4.31



Our DFT code, the lowest of the runs with spin–orbit coupling, polymorph S6. Fully relativistic potentials give this energy a zero of its own.
Magnetization: |M| = 0.0000 μB,  M = (+0.0000, +0.0000, -0.0000) μB
E sigma→0 (E₀):  -89760.819565 eV
--- Hubbard shell moments (per corrected site; Tr N in electrons; μ in μ_B) ---
  shell 0 (Mn): Tr N=5.1405  μ_S=(+0.5568, -2.1442, +4.2533)  μ_L=(+0.0001, -0.0001, +0.0003)  μ=(+0.5569, -2.1442, +4.2536)
  shell 1 (Mn): Tr N=5.1451  μ_S=(-0.5553, +2.1383, -4.2418)  μ_L=(-0.0000, +0.0000, -0.0003)  μ=(-0.5553, +2.1384, -4.2421)
  shell 2 (Mn): Tr N=5.1405  μ_S=(-0.5568, +2.1442, -4.2533)  μ_L=(-0.0001, +0.0001, -0.0003)  μ=(-0.5569, +2.1442, -4.2536)
  shell 3 (Mn): Tr N=5.1451  μ_S=(+0.5553, -2.1383, +4.2418)  μ_L=(+0.0000, -0.0000, +0.0003)  μ=(+0.5553, -2.1384, +4.2421)

Our DFT code, high-frequency dielectric tensor by linear response in HSE06, polymorph S6, and the hybrid's share of exact exchange
  2.518   -0.017   -0.001
 -0.017    2.500   -0.047
 -0.001   -0.047    2.416
3 / trace = 3 / 7.433 = 0.404

On the structure relaxed in r2SCAN+EpsX+D4, polymorph S6 (104 atoms, P1, 12.587 Å³ an atom). The gaps are between the points of a coarse k-mesh, and so are upper limits
method and order                E (eV)        gap (eV)  net moment (μB)  moments (μB)
r2SCAN+EpsX+D4, lowest order    -89743.72509  7.693     0.0              Mn +4.34,-4.34,-4.34,+4.34
r2SCAN+EpsX+D4, parallel spins  -89743.72487  7.576     20.0             Mn +4.34,+4.34,+4.34,+4.34
HSE06+D4, lowest order          -89631.95166  4.637     0.0              Mn +4.28,-4.27,-4.28,+4.27

The lowest order's own cell after that relaxation, and its moments over 0.3 μB, polymorph S6
a =  -4.3435   0.7874  -9.8914  (Å; length 10.832)
b =   6.9225   8.9914   0.0570  (Å; length 11.348)
c =   7.8131  -8.9855  -0.0183  (Å; length 11.907)
element  fractional position   moment (μB)
Mn       0.9946 0.7430 0.2480  +4.34
Mn       0.4843 0.4818 0.4977  -4.34
Mn       0.9946 0.2430 0.7480  -4.34
Mn       0.4843 0.9818 0.9977  +4.34

Starting structure, polymorph S7 (state F3-1), as r²SCAN+rVV10 relaxed it
atoms  volume (Å³ an atom)
52     12.668

Our DFT code, linear response in r²SCAN+U, polymorph S7, in a first state, with U in = Mn 4.0 eV, cell repeated 1×1×1
Crystal: 52 atoms, lattice volume = 658.725 Å³
Mn (atom 48 and its equivalents): n₀ = 5.1504, χ₀ = -0.0369 eV⁻¹, χ = -0.0329 eV⁻¹, U = 3.342 eV
Mn (atom 49 and its equivalents): n₀ = 5.1446, χ₀ = -0.0360 eV⁻¹, χ = -0.0322 eV⁻¹, U = 3.256 eV

Our DFT code, linear response in r²SCAN+U, polymorph S7, in the lowest state of the search below, with U in = Mn 3.3 eV, cell repeated 1×1×1
Crystal: 52 atoms, lattice volume = 658.725 Å³
Mn (atom 48 and its equivalents): n₀ = 5.1578, χ₀ = -0.0405 eV⁻¹, χ = -0.0354 eV⁻¹, U = 3.517 eV
Mn (atom 49 and its equivalents): n₀ = 5.1518, χ₀ = -0.0395 eV⁻¹, χ = -0.0348 eV⁻¹, U = 3.429 eV

U by element, polymorph S7. The U used comes from the state before the last search, as the mean over that element's sites, and the last column is how far it moves when recalculated in that search's lowest state
element  U used (eV)  from             change (eV)
Mn       3.3          linear response  0.17

Occupation-matrix control in r²SCAN+U, polymorph S7, Mn with 3 electrons: 12 of 12 starts converged, and the lowest 10 end within 1 meV an ion of each other
above lowest (eV an ion)  gap (eV)  moments (μB)
0.0000                    3.16      Mn +4.27,+4.28

Our DFT code, U-ramping in r²SCAN+U, polymorph S7 (some columns)
ramp step   1: up U = 0.0000 eV  F+E_penalty+E_count = -44905.11871044 eV  (n_scf = 20, accepted)
ramp step   2: up U = 0.2500 eV  F+E_penalty+E_count = -44905.04863582 eV  (n_scf = 9, accepted)
ramp step   3: up U = 0.5000 eV  F+E_penalty+E_count = -44904.98017487 eV  (n_scf = 9, accepted)
ramp step   4: up U = 1.0000 eV  F+E_penalty+E_count = -44904.84782981 eV  (n_scf = 10, accepted)
ramp step   5: up U = 1.5000 eV  F+E_penalty+E_count = -44904.72119278 eV  (n_scf = 10, accepted)
ramp step   6: up U = 2.2500 eV  F+E_penalty+E_count = -44904.54103783 eV  (n_scf = 11, accepted)
ramp step   7: up U = 3.0000 eV  F+E_penalty+E_count = -44904.37159065 eV  (n_scf = 11, accepted)
ramp step   8: up U = 3.3000 eV  F+E_penalty+E_count = -44904.30657890 eV  (n_scf = 9, accepted)

The routes to the ground state at that U, polymorph S7. Each is named for its start, which the run is free to leave. The fillings tried have the nominal charge's count of electrons, or one within an electron of it. Where none of them beat the state that the search began with, an element's lowest filling is that state's
route                          E (eV)        gap (eV)  moments (μB)
lowest of all                  -44904.30658  3.16      Mn +4.27,+4.28
each element's lowest filling  -44904.30658  3.16      Mn +4.27,+4.28
Our code's search              -44904.30658  3.16      Mn +4.27,+4.28
U-ramping                      -44904.30658  3.16      Mn +4.27,+4.28

The state that goes on, after relaxation of the cell and atoms in r²SCAN+U+D4, polymorph S7
state      atoms  volume (Å³ an atom)  space group  E (eV)        gap (eV)  moments (μB)
filling 1  52     13.004               P1           -44906.89725  3.341     Mn +4.31,+4.32

The primitive cell to which the supercells and wavevectors below refer, and its spins, polymorph S7
a =   7.6228  -0.0006  -0.0057  (Å; length 7.623)
b =   0.7990   8.6468   0.0101  (Å; length 8.684)
c =   2.3555   0.2746  10.2579  (Å; length 10.528)
element  fractional position   moment (μB)
Mn       0.2598 0.2301 0.2511  +4.31
Mn       0.7605 0.7685 0.7450  +4.32

Collinear spin orders in r²SCAN+U, polymorph S7: the lowest 14 of 22, each against parallel spins in its own supercell (rows of the matrix on the primitive cell)
supercell    spins  above parallel (meV a primitive cell)  gap (eV)
100/020/001  uudd   -0.096                                 3.38
100/020/001  uddu   -0.093                                 3.37
110/020/001  uddu   -0.057                                 3.37
100/011/002  uddu   -0.053                                 3.38
101/011/002  uddu   -0.053                                 3.37
101/011/002  uudd   -0.048                                 3.36
110/020/001  uudd   -0.044                                 3.35
100/011/002  uudd   -0.040                                 3.38
100/020/001  uuud   -0.024                                 3.35
101/010/002  uddu   -0.017                                 3.37
200/010/001  uudd   -0.016                                 3.36
100/010/002  uudd   -0.015                                 3.37
100/010/001  ud     -0.014                                 3.37
200/010/001  uddu   -0.013                                 3.38

The order that is called the lowest from here on, polymorph S7
uudd in 100/020/001

Heisenberg fit, E = −Σ J s·s′ over pairs of unit spins within 11.22 Å, polymorph S7: 22 orders, rms energy 0.040 meV, rms miss of an order that is left out 0.031 meV
pair   distance (Å)  pairs a cell  J (meV)  error (meV)
Mn–Mn  7.01–7.01     1             -0.002   0.004
Mn–Mn  7.04–7.04     1             -0.001   0.004
Mn–Mn  7.32–7.32     1             0.001    0.004
Mn–Mn  7.53–7.53     1             -0.001   0.004
Mn–Mn  7.62–7.62     2             0.001    0.002
Mn–Mn  7.86–7.86     1             0.001    0.004
Mn–Mn  8.25–8.25     1             -0.001   0.003
Mn–Mn  8.53–8.53     1             -0.003   0.003
Mn–Mn  8.68–8.68     2             -0.011   0.002
Mn–Mn  8.83–8.83     1             -0.001   0.003
Mn–Mn  10.53–10.53   2             0.001    0.002
Mn–Mn  11.02–11.02   2             -0.003   0.002

Our DFT code, HSE06, polymorph S7, the lowest order, run in supercell 100/020/001
Crystal: 104 atoms, lattice volume = 1352.464 Å³
Magnetization: 0.0000 μB (334.0000 up, 334.0000 down)
Absolute magnetization: 20.0947 μB (∫|ρ↑−ρ↓|, with the PAW one-centre terms)
E sigma→0 (E₀):  -89622.962211 eV

Our DFT code, HSE06, polymorph S7, a rival (uddu in 100/020/001), run in supercell 100/020/001
Crystal: 104 atoms, lattice volume = 1352.464 Å³
Magnetization: 0.0000 μB (334.0000 up, 334.0000 down)
Absolute magnetization: 20.0938 μB (∫|ρ↑−ρ↓|, with the PAW one-centre terms)
E sigma→0 (E₀):  -89622.962208 eV

That rival above the lowest order, polymorph S7. It is the closest among the orders that fit one supercell with the lowest, kept their moments before the hybrid and differ from it in the fitted pairs' alignments. The hybrid's difference is rounded to a hundredth of a meV
functional  meV a primitive cell
r²SCAN+U    0.003
HSE06       0.000

No Monte Carlo for polymorph S7, as the fit doesn't determine the couplings: the orders' rms energy is under a tenth of a meV
range of the orders' energies, a spin, over k_B (K): 0.568

The lowest order after its own relaxation in r²SCAN+U+D4, polymorph S7. A supercell has its own k-mesh, so this energy doesn't compare with the primitive cell's
state         atoms  volume (Å³ an atom)  space group  E (eV)       gap (eV)  moments (μB)
lowest order  104    13.004               P1           -89813.7947  3.382     Mn +4.31,+4.32,-4.31,-4.32



Our DFT code, the lowest of the runs with spin–orbit coupling, polymorph S7. Fully relativistic potentials give this energy a zero of its own.
Magnetization: |M| = 0.0000 μB,  M = (-0.0000, +0.0000, +0.0000) μB
E sigma→0 (E₀):  -89760.836323 eV
--- Hubbard shell moments (per corrected site; Tr N in electrons; μ in μ_B) ---
  shell 0 (Mn): Tr N=5.1498  μ_S=(+2.1049, +2.9674, +3.1134)  μ_L=(+0.0001, +0.0002, +0.0002)  μ=(+2.1051, +2.9675, +3.1136)
  shell 1 (Mn): Tr N=5.1445  μ_S=(+2.1070, +2.9703, +3.1165)  μ_L=(+0.0002, +0.0002, +0.0002)  μ=(+2.1072, +2.9704, +3.1166)
  shell 2 (Mn): Tr N=5.1498  μ_S=(-2.1049, -2.9674, -3.1134)  μ_L=(-0.0001, -0.0002, -0.0002)  μ=(-2.1051, -2.9675, -3.1136)
  shell 3 (Mn): Tr N=5.1445  μ_S=(-2.1070, -2.9703, -3.1165)  μ_L=(-0.0002, -0.0002, -0.0002)  μ=(-2.1072, -2.9704, -3.1166)

Our DFT code, high-frequency dielectric tensor by linear response in HSE06, polymorph S7, and the hybrid's share of exact exchange
  2.481    0.031   -0.063
  0.031    2.333   -0.070
 -0.063   -0.070    2.552
3 / trace = 3 / 7.366 = 0.407

On the structure relaxed in r2SCAN+EpsX+D4, polymorph S7 (104 atoms, P1, 12.728 Å³ an atom). The gaps are between the points of a coarse k-mesh, and so are upper limits
method and order                E (eV)        gap (eV)  net moment (μB)  moments (μB)
r2SCAN+EpsX+D4, lowest order    -89743.09143  7.684     0.0              Mn +4.34,+4.36,-4.34,-4.36
r2SCAN+EpsX+D4, parallel spins  -89743.09138  7.615     20.0             Mn +4.34,+4.36,+4.34,+4.36
HSE06+D4, lowest order          -89631.77399  4.559     0.0              Mn +4.28,+4.29,-4.28,-4.29

The lowest order's own cell after that relaxation, and its moments over 0.3 μB, polymorph S7
a =  -7.5836   0.0222   0.0253  (Å; length 7.584)
b =  -2.3162  -0.2753 -10.1696  (Å; length 10.434)
c =  -1.5407 -17.1478  -0.0322  (Å; length 17.217)
element  fractional position   moment (μB)
Mn       0.7404 0.7485 0.3844  +4.34
Mn       0.2378 0.2564 0.1159  +4.36
Mn       0.7404 0.7485 0.8844  -4.34
Mn       0.2378 0.2564 0.6159  -4.36
